# Phonons of Cu2Cl3 in DFT: Na2Cu4TeCl8

Calculated with VASP (r²SCAN+rVV10) and phonopy.

## The displacements

| Run | Atom | Displacement (Å) | Energy above the undisplaced cell (meV) | Restoring force over displacement (eV/Å²) | Electronic steps |
| --- | --- | --- | --- | --- | --- |
| 1 | Cl 1 | −0.0065 −0.0157 −0.0105 | 1.07 | 5.676 | 26 |
| 2 | Cl 1 | 0.0043 −0.0031 0.0193 | 1.46 | 6.792 | 27 |
| 3 | Cl 1 | −0.0200 0.0001 0.0001 | 1.03 | 5.517 | 26 |
| 4 | Cl 7 | −0.0065 −0.0157 −0.0105 | 1.49 | 7.302 | 26 |
| 5 | Cl 7 | 0.0043 −0.0031 0.0193 | 0.85 | 4.223 | 26 |
| 6 | Cl 7 | −0.0200 0.0001 0.0001 | 1.27 | 6.149 | 26 |
| 7 | Cl 13 | −0.0065 −0.0157 −0.0105 | 1.07 | 5.438 | 26 |
| 8 | Cl 13 | 0.0043 −0.0031 0.0193 | 0.85 | 4.260 | 27 |
| 9 | Cl 13 | −0.0200 0.0001 0.0001 | 0.76 | 4.675 | 26 |
| 10 | Cu 37 | −0.0065 −0.0157 −0.0105 | 1.48 | 8.036 | 26 |
| 11 | Cu 37 | 0.0043 −0.0031 0.0193 | 0.91 | 4.862 | 25 |
| 12 | Cu 37 | −0.0200 0.0001 0.0001 | 1.29 | 6.220 | 25 |
| 13 | Cu 49 | −0.0065 −0.0157 −0.0105 | 0.95 | 4.091 | 27 |
| 14 | Cu 49 | 0.0043 −0.0031 0.0193 | 1.06 | 4.189 | 27 |
| 15 | Cu 49 | −0.0200 0.0001 0.0001 | 0.60 | 2.420 | 26 |
| 16 | Cl 1 | 0.0065 0.0157 0.0105 | 1.18 | 5.724 | 26 |
| 17 | Cl 1 | −0.0043 0.0031 −0.0193 | 1.27 | 6.987 | 27 |
| 18 | Cl 1 | 0.0200 −0.0001 −0.0001 | 1.20 | 5.706 | 27 |
| 19 | Cl 7 | 0.0065 0.0157 0.0105 | 1.39 | 7.234 | 26 |
| 20 | Cl 7 | −0.0043 0.0031 −0.0193 | 0.81 | 4.198 | 26 |
| 21 | Cl 7 | 0.0200 −0.0001 −0.0001 | 1.24 | 6.504 | 27 |
| 22 | Cl 13 | 0.0065 0.0157 0.0105 | 1.08 | 5.436 | 26 |
| 23 | Cl 13 | −0.0043 0.0031 −0.0193 | 0.79 | 4.078 | 26 |
| 24 | Cl 13 | 0.0200 −0.0001 −0.0001 | 1.02 | 4.430 | 27 |
| 25 | Cu 37 | 0.0065 0.0157 0.0105 | 1.69 | 7.777 | 26 |
| 26 | Cu 37 | −0.0043 0.0031 −0.0193 | 1.02 | 4.832 | 26 |
| 27 | Cu 37 | 0.0200 −0.0001 −0.0001 | 1.34 | 7.098 | 27 |
| 28 | Cu 49 | 0.0065 0.0157 0.0105 | 0.67 | 4.081 | 27 |
| 29 | Cu 49 | −0.0043 0.0031 −0.0193 | 0.64 | 4.452 | 26 |
| 30 | Cu 49 | 0.0200 −0.0001 −0.0001 | 0.32 | 2.348 | 25 |

## The run that the report quotes

```
DAV:  21    -0.503951189658E+03   -0.10650E-03   -0.61286E-04 18864   0.687E-02    0.833E-02
DAV:  22    -0.503951218125E+03   -0.28466E-04   -0.13374E-04 12232   0.800E-02    0.438E-02
DAV:  23    -0.503951236829E+03   -0.18705E-04   -0.56657E-05 15760   0.442E-02    0.289E-02
DAV:  24    -0.503951244458E+03   -0.76288E-05   -0.17039E-05  9160   0.210E-02    0.172E-02
DAV:  25    -0.503951246878E+03   -0.24194E-05   -0.43621E-06  7072   0.894E-03    0.128E-02
DAV:  26    -0.503951248696E+03   -0.18181E-05   -0.19155E-06  6240   0.673E-03    0.843E-03
DAV:  27    -0.503951248954E+03   -0.25835E-06   -0.12100E-06  6200   0.540E-03
   1 F= -.50395125E+03 E0= -.50395113E+03  d E =-.243565E-03  mag=    11.9998
```

```
  FREE ENERGIE OF THE ION-ELECTRON SYSTEM (eV)
  ---------------------------------------------------
  free  energy   TOTEN  =      -503.95124895 eV

  energy  without entropy=     -503.95100539  energy(sigma->0) =     -503.95112717
 POSITION                                       TOTAL-FORCE (eV/Angst)
 -----------------------------------------------------------------------------------
     -6.65850     -4.97423      7.81324         0.042143      0.011088      0.019517
     -0.61029     -4.99639      7.78716        -0.006619      0.002723     -0.005075
     -8.58042     -7.09185      2.40649        -0.005161      0.002938     -0.004567
     -2.53221     -7.11402      2.38041        -0.005411      0.003399     -0.004579
     -7.14168     -1.13246      2.42588        -0.004882      0.002711     -0.005941
     -1.09347     -1.15463      2.39981        -0.005730      0.002647     -0.004858
     -7.75609     -7.47364      5.95611         0.000782      0.001755     -0.001073
     -1.70788     -7.49581      5.93003        -0.000102      0.002192     -0.000969
     -6.31735     -1.51425      5.97550         0.000664      0.002146     -0.001704
     -0.26914     -1.53641      5.94943        -0.000587      0.001767     -0.001355
     -8.23927     -3.63187      0.56875         0.002238      0.001552     -0.002423
     -2.19106     -3.65404      0.54267        -0.001118      0.001907     -0.001722
     -5.67244     -2.27671      9.51457         0.003831     -0.012230      0.000286
      0.37577     -2.29888      9.48850        -0.008485      0.002688      0.001128
     -7.59435     -4.39433      4.10782        -0.008247      0.003238     -0.000325
     -1.54614     -4.41650      4.08175        -0.008330      0.003653      0.001288
     -9.51627     -6.51196     -1.29893        -0.007982      0.003047      0.001233
     -3.46806     -6.53413     -1.32501        -0.007912      0.003534      0.001119
    -12.44168     -4.76043     -2.36705         0.005418     -0.001984      0.004894
     -6.39347     -4.78260     -2.39313         0.020994     -0.018823     -0.000778
    -11.95850     -8.60220      3.02030         0.006042     -0.002608      0.004535
     -5.91029     -8.62436      2.99423         0.006255     -0.002540      0.004447
    -10.51977     -2.64281      3.03970         0.005164     -0.003054      0.004272
     -4.47156     -2.66497      3.01362         0.005596     -0.003084      0.003384
    -13.42774     -7.45795     -4.06839         0.007902     -0.003473     -0.000799
     -7.37953     -7.48012     -4.09446         0.007706     -0.003610     -0.000951
     -9.58392     -3.22270      6.74512         0.007612     -0.003004     -0.001306
     -3.53571     -3.24486      6.71904         0.007498     -0.004290      0.000520
    -11.50583     -5.34032      1.33837         0.008070     -0.003574     -0.000828
     -5.45762     -5.36249      1.31229         0.008745     -0.003057     -0.001993
    -11.34410     -2.26102     -0.50992        -0.001696     -0.003296      0.001138
     -5.29589     -2.28319     -0.53599         0.065778      0.008297      0.033171
    -10.86092     -6.10278      4.87744         0.000043     -0.002107      0.001576
     -4.81271     -6.12495      4.85136         0.000926     -0.002069      0.000634
    -12.78283     -8.22041     -0.52931         0.000234     -0.002217      0.001411
     -6.73462     -8.24258     -0.55539         0.000213     -0.001602      0.000984
     -7.21402     -2.69678     -1.67386        -0.137798     -0.000773     -0.052883
     -1.18582     -2.71887     -1.69985         0.003652     -0.009542      0.000604
     -6.75085     -6.53847      3.71358         0.005225     -0.006378      0.006160
     -0.70264     -6.56064      3.68751         0.006096     -0.006569      0.005276
     -5.31211     -0.57908      3.73298         0.004778     -0.008052      0.001846
      0.73610     -0.60124      3.70690         0.005640     -0.008621      0.001089
    -11.86616     -7.03795      7.11996        -0.000905      0.008823     -0.000471
     -5.81795     -7.06012      7.09389        -0.010031      0.018310      0.000122
    -13.78807     -9.15558      1.71321        -0.005058      0.008031     -0.001534
     -7.73986     -9.17775      1.68713        -0.008139      0.010142      0.000116
    -12.34934     -3.19619      1.73261        -0.004739      0.007163     -0.005477
     -6.30113     -3.21836      1.70653        -0.012568      0.003234      0.000245
    -11.81616     -6.23007     -0.79513         0.006779      0.014447     -0.013592
     -5.76796     -6.25224     -0.82120         0.007493      0.012403     -0.010374
     -7.97234     -1.99482     10.01838         0.009129      0.010868     -0.005471
     -1.92413     -2.01698      9.99230         0.009387      0.018464     -0.005183
     -9.89425     -4.11244      4.61162         0.006749      0.008055     -0.006240
     -3.84604     -4.13461      4.58555         0.006127      0.006758     -0.007362
     -7.28402     -3.50459      6.24132        -0.004706     -0.018244      0.017447
     -1.23581     -3.52675      6.21524        -0.004584     -0.014104      0.012392
     -9.20593     -5.62221      0.83456        -0.005115     -0.005412      0.006138
     -3.15772     -5.64438      0.80849        -0.006173     -0.008608      0.006148
    -11.12785     -7.73984     -4.57219        -0.007226     -0.013140      0.001994
     -5.07964     -7.76201     -4.59826        -0.005600     -0.011916      0.004716
 -----------------------------------------------------------------------------------
    total drift:                               -0.002642      0.000032      0.003702
```

## Frequencies at the wave vectors that the supercell holds, in THz

(0.500, 0.000, 0.000): 0.88 1.20 1.59 1.61 1.78 2.03 2.21 2.39 2.90 2.95 3.28 3.70 4.00 4.16 4.41 4.62 5.02 5.48 5.89 6.04 6.15 6.80 6.99 7.36 7.51 7.53 8.17 8.76 8.90 9.64

(0.000, 0.333, −0.333): 1.08 1.31 1.54 1.73 1.81 2.04 2.38 2.49 2.63 2.84 3.19 3.49 3.95 4.16 4.80 4.89 5.10 5.67 5.87 5.90 6.16 6.62 6.82 7.20 7.47 7.94 8.21 8.68 9.22 9.35

(0.500, −0.333, 0.333): 1.33 1.37 1.65 1.74 1.89 2.02 2.09 2.23 2.70 2.88 3.16 3.67 3.86 3.92 4.83 5.19 5.36 5.47 5.71 5.81 6.03 6.59 7.18 7.32 7.38 7.83 8.08 8.76 9.21 9.27
